# Charges and bonding: Sr3Y13Al4, polymorph S10

Calculated with VASP (r²SCAN+rVV10 and r²SCAN).

Sr3Y13Al4 is treated as an alloy, with no charges.

Charges and bonding of Sr3Y13Al4 in polymorph S10
Structure: S10 (P1), 60 atoms
Method: Bader basins of the density in r²SCAN with rVV10, by critic2

Bader charges (e) and basin volumes (Å³), as each element's mean (± is the change with lighter settings, and at least 0.01)
Sr: +0.52 ± 0.01, volume 36.9, sites from -0.19 to +1.04
Y: +0.59 ± 0.01, volume 28.2, sites from -0.57 to +1.18
Al: -2.09 ± 0.01, volume 38.2, sites from -2.20 to -1.97
Away from the nuclei: 0.044 electrons per atom

Hirshfeld charges (e), as each element's mean
Sr +0.02, Y +0.04, Al -0.15

Least density on the line between neighbours (e/Å³), as a mean, with their mean distance and the ELF there
Y–Al: 0.14 at 3.15 Å, ELF 0.21
Y–Y: 0.09 at 3.62 Å, ELF 0.22
Sr–Al: 0.09 at 3.53 Å, ELF 0.13
Sr–Y: 0.06 at 3.96 Å, ELF 0.20
Sr–Sr: 0.05 at 4.02 Å, ELF 0.19
Only the outer shell of Al counts in this ELF, which raises it beside that element even where a bond is ionic. A high value there doesn't show covalent bonding.

Range of the smooth density's electrostatic energy at the nuclei, among each element's sites (eV; not core levels: no exchange, correlation or one-centre terms)
Sr 0.90, Y 0.77, Al 0.19

Wall time and hardware
Rough PBE steps, only to start the orbitals (for the charges), in VASP at 600 eV, 60 atoms of S10 (P1), 23 k-points, 332 bands: 3452 s on 16 CPU cores (AMD EPYC)
r²SCAN+rVV10, self-consistent (for the charges), in VASP at 600 eV, 60 atoms of S10 (P1), 23 k-points, 332 bands: 15516 s on 16 CPU cores (AMD EPYC)
r²SCAN+rVV10, ELF of converged orbitals (for the charges), in VASP at 600 eV, 60 atoms of S10 (P1), 23 k-points, 332 bands: 103 s on 16 CPU cores (AMD EPYC)
Rough PBE steps, only to start the orbitals (for the charges' error bars), in VASP at 500 eV, 60 atoms of S10 (P1), 15 k-points, 332 bands: 2135 s on 16 CPU cores (AMD EPYC)
r²SCAN, self-consistent (for the charges' error bars), in VASP at 500 eV, 60 atoms of S10 (P1), 15 k-points, 332 bands: 5064 s on 16 CPU cores (AMD EPYC)
Bader basins in critic2, 60 atoms of S10 (P1), grid 64×120×1350: 40.5 s with 16 CPU threads (AMD EPYC)
Hirshfeld charges in critic2, 60 atoms of S10 (P1), grid 64×120×1350: 76.4 s with 16 CPU threads (AMD EPYC)
